# The linear electro-optic effect: Zn5SbSe4SCl3, polymorph F3

The nominal charges in Zn5SbSe4SCl3 are Zn +2, Sb +3, Se -2, S -2 and Cl -1.

## Ordering F3-1 (Pm)

It stands for 54% of the polymorph at 300 K. Its modes are its own, so what follows isn't averaged with other orderings.

The modes are from r²SCAN+rVV10, and the response to a field from r²SCAN, in our DFT code.

A field changes the inverse of ε∞ by r times the field, which is the linear electro-optic effect. In a field too fast for the crystal to change its shape, r has two parts. The electrons' is −4d/n⁴ along a principal axis, from the second-harmonic tensor d that was calculated with the piezoelectricity. In pm/V, with the light's pairs xx, yy, zz, yz, xz and xy as rows and the field along x, y and z as columns, it is:

```
 0.000  -0.047  -0.829
 0.000   0.209  -0.178
 0.000   0.203  -1.118
 0.000  -0.211   0.131
-1.146   0.000   0.000
-0.100   0.000   0.000
```

The ions' part comes from modes that both carry a dipole p and have a Raman tensor R. A field E moves the mode by p·E/ω², which changes ε∞ by 4πR/V times that. The dipoles and tensors are those calculated for the infrared and Raman spectra. Each mode gives the following to r₅₁, the largest entry of the whole, and to its own largest entry, in pm/V:

| cm⁻¹ | Symmetry | Size of p (e/√amu) | Size of R (Å²/√amu) | To r₅₁ | Its largest |
| --- | --- | --- | --- | --- | --- |
| 28.7 | A′ | 0.0397 | 0.428 | 0.0000 | 0.3293 |
| 31.2 | A″ | 0.0869 | 0.609 | -0.3273 | 1.1269 |
| 48.2 | A″ | 0.1636 | 1.236 | -1.5169 | 1.5169 |
| 53.7 | A′ | 0.0288 | 1.088 | 0.0000 | 0.5245 |
| 55.5 | A″ | 0.0216 | 1.148 | -0.1747 | 0.1747 |
| 57.1 | A′ | 0.0339 | 1.410 | 0.0000 | 0.3333 |
| 62.3 | A′ | 0.0451 | 1.540 | 0.0000 | 0.5919 |
| 63.6 | A″ | 0.1020 | 0.805 | -0.3307 | 0.3307 |
| 70.3 | A″ | 0.0952 | 0.645 | 0.2160 | 0.2160 |
| 74.9 | A″ | 0.0657 | 1.077 | -0.2629 | 0.2629 |
| 77.5 | A′ | 0.0688 | 0.799 | 0.0000 | 0.1846 |
| 81.2 | A″ | 0.0899 | 0.325 | 0.0594 | 0.0779 |
| 84.2 | A′ | 0.1507 | 0.931 | 0.0000 | 0.4904 |
| 85.8 | A′ | 0.0472 | 1.771 | 0.0000 | 0.2016 |
| 104.2 | A′ | 0.1113 | 1.122 | 0.0000 | 0.3443 |
| 109.4 | A′ | 0.1358 | 1.677 | 0.0000 | 0.4699 |
| 123.3 | A′ | 0.0560 | 2.022 | 0.0000 | 0.2480 |
| 151.1 | A′ | 0.1346 | 2.494 | 0.0000 | 0.3347 |
| 166.2 | A″ | 0.5990 | 6.130 | -2.2939 | 2.2939 |
| 178.7 | A′ | 0.0155 | 1.367 | 0.0000 | 0.0239 |
| 186.3 | A′ | 0.3742 | 0.838 | 0.0000 | 0.2352 |
| 195.7 | A″ | 0.2651 | 0.627 | 0.0248 | 0.0899 |
| 199.1 | A′ | 0.1083 | 1.699 | 0.0000 | 0.1011 |
| 208.5 | A′ | 0.4840 | 1.015 | 0.0000 | 0.2018 |
| 213.3 | A′ | 0.2864 | 3.745 | 0.0000 | 0.3604 |
| 216.1 | A″ | 0.3551 | 0.083 | -0.0045 | 0.0135 |
| 220.2 | A′ | 0.3921 | 1.425 | 0.0000 | 0.2702 |
| 228.8 | A″ | 0.3618 | 1.580 | -0.1863 | 0.1863 |
| 233.4 | A′ | 0.2715 | 1.324 | 0.0000 | 0.1147 |
| 235.4 | A′ | 0.2699 | 1.881 | 0.0000 | 0.4294 |
| 241.9 | A′ | 0.1197 | 3.380 | 0.0000 | 0.1897 |
| 242.9 | A″ | 0.4652 | 0.648 | 0.1110 | 0.1110 |
| 250.0 | A′ | 0.1544 | 4.580 | 0.0000 | 0.3429 |
| 258.0 | A′ | 0.3254 | 1.980 | 0.0000 | 0.3701 |
| 276.1 | A′ | 0.3804 | 0.526 | 0.0000 | 0.0506 |
| 284.1 | A′ | 0.4360 | 1.219 | 0.0000 | 0.2046 |
| 295.4 | A″ | 0.3334 | 0.430 | -0.0403 | 0.0403 |
| 305.6 | A′ | 0.2696 | 0.717 | 0.0000 | 0.0452 |
| 333.3 | A′ | 0.3029 | 0.687 | 0.0000 | 0.0350 |

Together with the electrons' part, the tensor at zero strain is:

```
 0.001   2.258  -2.732
 0.000   0.962  -0.742
-0.001  -0.475  -0.092
 0.000  -0.581  -0.176
-5.872   0.000  -0.001
 4.601   0.000   0.001
```

So r₅₁ is -1.146 from the electrons plus -4.726 from the ions, or -5.872 pm/V. The estimate for d gives an error of 0.023, an error of 0.525 Å² in each atom's Raman slopes 0.314, the tests of the frequencies 0.001 and the error of ε∞ 0.061, which is 0.321 in quadrature. A slow field also strains the crystal, which adds a part that isn't included. The light's frequency is taken as zero.

The error bars are numerical, and rounded up. They leave out the functional's own error, which is usually the larger, and all effects of temperature.

## Ordering F3-2 (P1)

It stands for 38% of the polymorph at 300 K. Its modes are its own, so what follows isn't averaged with other orderings.

The modes are from r²SCAN+rVV10, and the response to a field from r²SCAN, in our DFT code.

A field changes the inverse of ε∞ by r times the field, which is the linear electro-optic effect. In a field too fast for the crystal to change its shape, r has two parts. The electrons' is −4d/n⁴ along a principal axis, from the second-harmonic tensor d that was calculated with the piezoelectricity. In pm/V, with the light's pairs xx, yy, zz, yz, xz and xy as rows and the field along x, y and z as columns, it is:

```
-0.049  -0.166  -0.376
-0.067   0.095  -0.663
-0.113  -0.069  -1.033
 0.406  -0.907  -0.041
-0.490   0.406  -0.066
-0.136  -0.019   0.279
```

The ions' part comes from modes that both carry a dipole p and have a Raman tensor R. A field E moves the mode by p·E/ω², which changes ε∞ by 4πR/V times that. The dipoles and tensors are those calculated for the infrared and Raman spectra. Each mode gives the following to r₂₂, the largest entry of the whole, and to its own largest entry, in pm/V:

| cm⁻¹ | Symmetry | Size of p (e/√amu) | Size of R (Å²/√amu) | To r₂₂ | Its largest |
| --- | --- | --- | --- | --- | --- |
| 28.6 | A | 0.0535 | 0.603 | -0.1057 | 0.2378 |
| 31.5 | A | 0.1308 | 0.911 | -0.9481 | 0.9481 |
| 49.4 | A | 0.2197 | 1.795 | -0.8864 | 1.0666 |
| 51.6 | A | 0.0114 | 1.023 | 0.0007 | 0.1010 |
| 52.7 | A | 0.0182 | 0.996 | 0.0001 | 0.1375 |
| 54.2 | A | 0.0319 | 1.133 | 0.0024 | 0.2699 |
| 55.2 | A | 0.0475 | 1.170 | 0.0556 | 0.1468 |
| 57.0 | A | 0.0495 | 1.972 | -0.0885 | 0.2259 |
| 59.5 | A | 0.1148 | 1.010 | -0.0997 | 0.2647 |
| 60.5 | A | 0.0944 | 0.919 | -0.0891 | 0.1861 |
| 61.2 | A | 0.0400 | 0.911 | -0.0489 | 0.1465 |
| 63.3 | A | 0.0568 | 1.542 | -0.0112 | 0.3576 |
| 65.6 | A | 0.0578 | 0.588 | -0.0402 | 0.0711 |
| 68.0 | A | 0.0340 | 0.337 | -0.0060 | 0.0178 |
| 70.2 | A | 0.0585 | 0.959 | 0.0656 | 0.0766 |
| 71.6 | A | 0.0278 | 0.501 | 0.0063 | 0.0260 |
| 72.4 | A | 0.0665 | 0.597 | -0.0395 | 0.0438 |
| 73.4 | A | 0.0373 | 0.885 | -0.0532 | 0.0599 |
| 74.0 | A | 0.0562 | 0.556 | 0.0386 | 0.0394 |
| 74.9 | A | 0.1042 | 1.419 | -0.0980 | 0.1925 |
| 78.1 | A | 0.0700 | 0.601 | 0.0219 | 0.0636 |
| 79.0 | A | 0.1274 | 0.522 | 0.0017 | 0.0927 |
| 83.2 | A | 0.0256 | 0.235 | 0.0033 | 0.0187 |
| 84.4 | A | 0.1756 | 0.368 | -0.0089 | 0.1133 |
| 85.9 | A | 0.0327 | 0.617 | 0.0160 | 0.0228 |
| 86.3 | A | 0.1574 | 2.699 | -0.2717 | 0.4578 |
| 89.8 | A | 0.0109 | 0.105 | 0.0002 | 0.0017 |
| 95.6 | A | 0.0169 | 0.153 | 0.0004 | 0.0027 |
| 99.6 | A | 0.0098 | 0.348 | 0.0012 | 0.0034 |
| 101.8 | A | 0.0135 | 0.367 | -0.0026 | 0.0038 |
| 104.2 | A | 0.1604 | 1.558 | 0.0248 | 0.3409 |
| 109.7 | A | 0.1491 | 2.145 | -0.1436 | 0.2332 |
| 110.3 | A | 0.0647 | 1.056 | -0.0346 | 0.0498 |
| 112.0 | A | 0.0169 | 0.234 | 0.0005 | 0.0059 |
| 123.1 | A | 0.0703 | 2.794 | 0.0262 | 0.2030 |
| 128.9 | A | 0.0170 | 0.189 | -0.0003 | 0.0040 |
| 152.5 | A | 0.2030 | 3.547 | -0.1228 | 0.3062 |
| 163.7 | A | 0.1905 | 1.806 | -0.0738 | 0.0790 |
| 166.5 | A | 0.8255 | 8.481 | -1.4480 | 1.5993 |
| 168.3 | A | 0.0365 | 0.342 | -0.0015 | 0.0041 |
| 178.9 | A | 0.0398 | 1.797 | -0.0043 | 0.0370 |
| 182.8 | A | 0.0833 | 0.677 | 0.0019 | 0.0258 |
| 185.3 | A | 0.5235 | 1.202 | 0.0348 | 0.1979 |
| 189.0 | A | 0.0207 | 0.724 | -0.0003 | 0.0075 |
| 191.5 | A | 0.0602 | 0.513 | -0.0016 | 0.0078 |
| 194.8 | A | 0.3660 | 0.963 | 0.0766 | 0.0766 |
| 197.7 | A | 0.0966 | 0.726 | -0.0143 | 0.0174 |
| 199.7 | A | 0.2051 | 3.010 | -0.0233 | 0.1504 |
| 204.3 | A | 0.0496 | 0.316 | -0.0015 | 0.0029 |
| 210.2 | A | 0.3775 | 1.770 | -0.0757 | 0.0967 |
| 212.7 | A | 0.3771 | 4.713 | -0.1126 | 0.3269 |
| 215.1 | A | 0.4411 | 0.751 | 0.0561 | 0.0671 |
| 215.7 | A | 0.2673 | 1.296 | -0.0095 | 0.0773 |
| 216.5 | A | 0.4253 | 1.931 | -0.0274 | 0.1589 |
| 217.8 | A | 0.1522 | 0.521 | -0.0008 | 0.0130 |
| 219.3 | A | 0.5281 | 0.839 | -0.0072 | 0.1036 |
| 223.9 | A | 0.2992 | 0.777 | -0.0197 | 0.0795 |
| 227.0 | A | 0.1650 | 1.799 | -0.0050 | 0.1129 |
| 228.8 | A | 0.5080 | 2.137 | -0.1071 | 0.1322 |
| 231.7 | A | 0.3672 | 1.241 | -0.0002 | 0.0854 |
| 233.3 | A | 0.6421 | 1.643 | -0.0014 | 0.4221 |
| 235.4 | A | 0.1316 | 1.247 | -0.0172 | 0.0327 |
| 235.7 | A | 0.1046 | 0.975 | -0.0135 | 0.0190 |
| 239.7 | A | 0.0443 | 1.071 | 0.0052 | 0.0053 |
| 241.1 | A | 0.1212 | 4.542 | -0.0129 | 0.1197 |
| 242.5 | A | 0.2294 | 1.713 | -0.0412 | 0.0857 |
| 245.4 | A | 0.4586 | 0.998 | 0.0455 | 0.0517 |
| 247.5 | A | 0.1430 | 0.454 | 0.0010 | 0.0081 |
| 250.3 | A | 0.2097 | 6.512 | 0.0503 | 0.2775 |
| 261.7 | A | 0.2449 | 2.125 | 0.0097 | 0.1246 |
| 264.5 | A | 0.2937 | 0.729 | 0.0149 | 0.0303 |
| 271.4 | A | 0.3222 | 0.313 | 0.0025 | 0.0224 |
| 274.2 | A | 0.4663 | 0.808 | -0.0136 | 0.0797 |
| 282.3 | A | 0.4438 | 1.087 | -0.0074 | 0.0661 |
| 286.1 | A | 0.2050 | 0.706 | 0.0033 | 0.0259 |
| 294.1 | A | 0.4090 | 0.432 | 0.0011 | 0.0203 |
| 301.4 | A | 0.3629 | 1.373 | 0.0244 | 0.0735 |
| 304.5 | A | 0.4586 | 1.001 | -0.0120 | 0.0857 |
| 307.4 | A | 0.2380 | 0.574 | 0.0006 | 0.0166 |
| 310.8 | A | 0.0925 | 0.589 | 0.0004 | 0.0051 |
| 327.9 | A | 0.2876 | 0.697 | -0.0015 | 0.0173 |

Together with the electrons' part, the tensor at zero strain is:

```
-3.234   2.769  -1.318
 0.483  -4.465  -2.199
 0.486   0.322  -0.126
 2.269  -4.353   0.132
-2.009   2.271   0.217
 1.559  -1.505   0.855
```

So r₂₂ is 0.095 from the electrons plus -4.560 from the ions, or -4.465 pm/V. The estimate for d gives an error of 0.008, an error of 0.488 Å² in each atom's Raman slopes 0.143, the tests of the frequencies 0.001 and the error of ε∞ 0.006, which is 0.144 in quadrature. A slow field also strains the crystal, which adds a part that isn't included. The light's frequency is taken as zero.

The error bars are numerical, and rounded up. They leave out the functional's own error, which is usually the larger, and all effects of temperature.
